# The study of a defect in HSE06 for S5: KLuBr4

Its self-consistent runs, the preliminary ones and those for corrections included. Energies and band edges depend on the cutoff and k-points, and different programs and functionals share no zero. A gap that is reported also takes in k-points off these meshes
| Program | Functional | Cutoff (eV) | Cell | Å³/atom | k-points | Energy (eV) | Band edges on its mesh (eV) | Pressure (GPa) | Largest force (eV/Å) |
| --- | --- | --- | --- | --- | --- | --- | --- | --- | --- |
| Our DFT code | r2scan+rvv10 | 500 | K2Lu2Br8 | 33.169 | 19 | −54921.67135 | 2.4934 7.1477 | −0.204 | 0.0490 |
| Our DFT code | r2scan+rvv10 | 500 | K2Lu2Br8 | 32.984 | 19 | −54921.67305 | 2.5482 7.2056 | −0.001 | 0.0042 |
| Our DFT code | r2scan+rvv10 | 500 | K2Lu2Br8 | 32.984 | 58 | −54921.67323 | 2.5482 7.1797 | −0.001 | 0.0042 |
| Our DFT code | r2scan (the frozen core as stored) | 500 | K2Lu2Br8 | 32.984 | 19 | −54939.98684 | 2.5556 7.2372 | 0.674 | 0.0147 |
| Our DFT code | r2scan (the frozen core as stored) | 500 | K2Lu2Br8 | 32.984 | 58 | −54939.98702 | 2.5555 7.2130 | 0.673 | 0.0147 |
| Our DFT code | r2scan (the frozen core as stored) | 500 | K2Lu2Br8 | 32.984 | 58 | −54939.98702 | 2.5555 7.2130 |  |  |
| Our DFT code | hse06 (the frozen core as stored) | 500 | K2Lu2Br8 | 32.984 | 10 | −54845.35245 | 2.1027 7.5975 |  |  |
| Our DFT code | r2scan (the frozen core as stored) | 500 | K2Lu2Br8 | 32.984 | 31 | −54939.98700 | 2.5555 7.2313 | 0.673 | 0.0147 |
| VASP | r2scan | 330 | K2Lu2Br8 | 32.984 | 31 | −218.86186 |  | 0.836 | 0.0328 |
| VASP | r2scan+rvv10 | 330 | K2Lu2Br8 | 32.984 | 31 | −215.07938 |  | 0.224 | 0.0493 |
| Our DFT code | r2scan | 500 | K2Lu2Br8 | 32.984 | 19 | −54939.98930 | 2.5609 7.2407 | 0.692 | 0.0134 |
| Our DFT code | r2scan | 500 | K2Lu2Br8 | 32.984 | 58 | −54939.98947 | 2.5608 7.2165 | 0.692 | 0.0134 |
| Our DFT code | r2scan | 500 | K2Lu2Br8 | 32.984 | 19 | −54939.98930 | 2.5609 7.2407 |  |  |

Its other runs
| Program | Run | Functional | Cutoff or basis | Atoms | k-mesh | Charge | Energy (eV) | Levels round the gap (eV) |
| --- | --- | --- | --- | --- | --- | --- | --- | --- |
| VASP | supercell | pbesol | 300 eV | 48 | one point |  | −193.82504 | −1.322 −1.282 2.919 3.022 |
| VASP | supercell | pbesol | 300 eV | 47 | one point | +1 | −190.55004 | −1.380 −1.354 2.544 2.751 |
| VASP | supercell | pbesol | 300 eV | 47 | one point | +1 | −190.15185 | −1.403 −1.359 2.579 2.790 |
| VASP | supercell | pbesol | 300 eV | 47 | one point | +1 | −190.16028 | −1.407 −1.363 2.554 2.824 |
| VASP | supercell | pbesol | 300 eV | 47 | one point | -1 | −185.41258 | −1.365 2.416 2.776 2.837 |
| VASP | supercell | pbesol | 300 eV | 47 | one point |  | −188.23224 | −1.343 2.140 2.835 2.873; −1.417 −1.340 2.814 2.898 |
| VASP | supercell | pbesol | 300 eV | 47 | one point |  | −188.09776 | −1.395 2.069 2.799 2.861; −1.438 −1.394 2.833 2.862 |
| VASP | supercell | pbesol | 300 eV | 47 | one point |  | −188.23919 | −1.341 2.124 2.835 2.873; −1.414 −1.338 2.812 2.897 |
| VASP | supercell | r2scan+rvv10 | 330 eV | 48 | one point |  | −860.28161 | −1.609 −1.575 3.134 3.236 |
| VASP | supercell | r2scan+rvv10 | 330 eV | 47 | one point | +1 | −845.21749 | −1.663 −1.642 2.720 2.966 |
| VASP | supercell | r2scan+rvv10 | 330 eV | 47 | one point | -1 | −840.07122 | −1.678 2.564 2.980 3.040 |
| VASP | supercell | r2scan+rvv10 | 330 eV | 47 | one point |  | −842.94154 | −1.625 1.748 3.038 3.063; −1.705 −1.621 3.041 3.111 |
| VASP | supercell distorted for a carrier | pbesol | 300 eV | 47 | one point | +1 | −189.88561 | −1.302 −1.284 1.277 2.161 |
| VASP | supercell distorted for a carrier | r2scan+rvv10 | 330 eV | 47 | one point | +1 | −844.56071 | −1.579 −1.566 1.454 2.356 |
| VASP | supercell | pbesol | 300 eV | 47 | one point | +1 | −190.55709 | −1.386 −1.356 2.544 2.744 |
| VASP | supercell | pbesol | 300 eV | 48 | one point |  | −193.81826 | −1.319 −1.278 2.922 3.027 |
| VASP | supercell | hse06 | 330 eV | 47 | one point | +1 | −213.10071 | −2.110 −2.086 3.076 3.311 |
| VASP | supercell | hse06 | 330 eV | 48 | one point |  | −217.00771 | −2.056 −2.021 3.479 3.580 |
| VASP | supercell | hse06 | 330 eV | 47 | one point |  | −210.68689 | −2.073 1.590 3.381 3.409; −2.154 −2.069 3.384 3.460 |
| VASP | supercell | hse06 | 330 eV | 47 | one point |  | −210.66929 | −2.060 1.805 3.386 3.437; −2.158 −2.057 3.377 3.453 |
